# Excerpts of the magnetic runs: Lu2Cr3I12F3 (part 4 of 4)

These runs are our DFT code's, and start from VASP's structure. Unless another functional is named they are based on r²SCAN, with a Hubbard U where the polymorph has one.

The nominal charges in Lu2Cr3I12F3 are Lu +3, Cr +3, I -1 and F -1.

Our DFT code, high-frequency dielectric tensor by linear response in HSE06, polymorph S6, and the hybrid's share of exact exchange
  3.873   -0.005    0.394
 -0.005    4.413    0.014
  0.394    0.014    4.108
3 / trace = 3 / 12.395 = 0.242
Our DFT code warned that the k-mesh looks too coarse for this response.

On the structure relaxed in r2SCAN+EpsX+D4, polymorph S6 (80 atoms, P1, 35.061 Å³ an atom). The gaps are between the points of a coarse k-mesh, and so are upper limits
method and order                E (eV)         gap (eV)  net moment (μB)  moments (μB)
r2SCAN+EpsX+D4, lowest order    -529652.29212  2.877     0.0              Cr |m| 3.19 to 3.20 I |m| 0.00 to 0.11
r2SCAN+EpsX+D4, parallel spins  -529652.28387  2.714     36.0             Cr |m| 3.18 to 3.20 I |m| 0.00 to 0.11
HSE06+D4, lowest order          -529023.87403  2.061     0.0              Cr |m| 3.15 to 3.17 I |m| 0.00 to 0.10

The lowest order's own cell after that relaxation, and its moments over 0.3 μB, polymorph S6
a =   0.0219  11.8016  -0.0086  (Å; length 11.802)
b = -16.5047  -0.0147   0.0796  (Å; length 16.505)
c =  -6.9630   5.7608  14.4296  (Å; length 17.026)
element  fractional position   moment (μB)
Cr       0.8297 0.7497 0.9941  +3.20
Cr       0.1709 0.7534 0.9920  +3.20
Cr       0.2355 0.0500 0.1938  -3.19
Cr       0.5684 0.0462 0.1963  -3.19
Cr       0.6357 0.8443 0.3971  -3.19
Cr       0.9714 0.8488 0.3946  -3.19
Cr       0.8297 0.2497 0.9941  -3.20
Cr       0.1709 0.2534 0.9920  -3.20
Cr       0.2355 0.5500 0.1938  +3.19
Cr       0.5683 0.5463 0.1963  +3.19
Cr       0.6357 0.3443 0.3971  +3.19
Cr       0.9714 0.3488 0.3946  +3.19

Starting structure, polymorph S7, from a relaxation in r²SCAN+rVV10 that didn't meet its tolerances
atoms  volume (Å³ an atom)
40     34.571

Our DFT code, linear response in r²SCAN+U, polymorph S7, in a first state, with U in = Cr 4.0 eV, cell repeated 1×1×1
Crystal: 40 atoms, lattice volume = 1382.856 Å³
Cr (atom 6 and its equivalents): n₀ = 4.6705, χ₀ = -0.3406 eV⁻¹, χ = -0.1481 eV⁻¹, U = 3.815 eV
Cr (atom 7 and its equivalents): n₀ = 4.6661, χ₀ = -0.3417 eV⁻¹, χ = -0.1482 eV⁻¹, U = 3.822 eV
Cr (atom 8 and its equivalents): n₀ = 4.6827, χ₀ = -0.3385 eV⁻¹, χ = -0.1477 eV⁻¹, U = 3.818 eV
Cr (atom 9 and its equivalents): n₀ = 4.6826, χ₀ = -0.3386 eV⁻¹, χ = -0.1475 eV⁻¹, U = 3.825 eV
Cr (atom 10 and its equivalents): n₀ = 4.6619, χ₀ = -0.3418 eV⁻¹, χ = -0.1484 eV⁻¹, U = 3.815 eV
Cr (atom 11 and its equivalents): n₀ = 4.6707, χ₀ = -0.3404 eV⁻¹, χ = -0.1481 eV⁻¹, U = 3.813 eV

Our DFT code, linear response in r²SCAN+U, polymorph S7, in the lowest state of the search below, with U in = Cr 3.82 eV, cell repeated 1×1×1
Crystal: 40 atoms, lattice volume = 1382.856 Å³
Cr (atom 6 and its equivalents): n₀ = 4.6706, χ₀ = -0.3467 eV⁻¹, χ = -0.1496 eV⁻¹, U = 3.799 eV
Cr (atom 7 and its equivalents): n₀ = 4.6660, χ₀ = -0.3478 eV⁻¹, χ = -0.1497 eV⁻¹, U = 3.806 eV
Cr (atom 8 and its equivalents): n₀ = 4.6829, χ₀ = -0.3446 eV⁻¹, χ = -0.1492 eV⁻¹, U = 3.802 eV
Cr (atom 9 and its equivalents): n₀ = 4.6827, χ₀ = -0.3447 eV⁻¹, χ = -0.1490 eV⁻¹, U = 3.808 eV
Cr (atom 10 and its equivalents): n₀ = 4.6617, χ₀ = -0.3480 eV⁻¹, χ = -0.1498 eV⁻¹, U = 3.800 eV
Cr (atom 11 and its equivalents): n₀ = 4.6708, χ₀ = -0.3465 eV⁻¹, χ = -0.1496 eV⁻¹, U = 3.798 eV

U by element, polymorph S7. The U used comes from the state before the last search, as the mean over that element's sites, and the last column is how far it moves when recalculated in that search's lowest state
element  U used (eV)  from             change (eV)
Cr       3.82         linear response  -0.02

Occupation-matrix control in r²SCAN+U, polymorph S7, Cr with 3 electrons: 12 of 12 starts converged, and the lowest 11 end within 1 meV an ion of each other
above lowest (eV an ion)  gap (eV)  moments (μB)
0.0000                    1.02      Cr |m| 3.48 to 3.51 I |m| 0.01 to 0.19

Our DFT code, U-ramping in r²SCAN+U, polymorph S7 (some columns)
ramp step   1: up U = 0.0000 eV  F+E_penalty+E_count = -264845.32709477 eV  (n_scf = 27, accepted)
ramp step   2: up U = 0.2500 eV  F+E_penalty+E_count = -264844.48803205 eV  (n_scf = 12, accepted)
ramp step   3: up U = 0.5000 eV  F+E_penalty+E_count = -264843.65825692 eV  (n_scf = 12, accepted)
ramp step   4: up U = 1.0000 eV  F+E_penalty+E_count = -264842.02758336 eV  (n_scf = 13, accepted)
ramp step   5: up U = 1.5000 eV  F+E_penalty+E_count = -264840.43739823 eV  (n_scf = 13, accepted)
ramp step   6: up U = 2.2500 eV  F+E_penalty+E_count = -264838.13386137 eV  (n_scf = 14, accepted)
ramp step   7: up U = 3.0000 eV  F+E_penalty+E_count = -264835.93616970 eV  (n_scf = 14, accepted)
ramp step   8: up U = 3.7500 eV  F+E_penalty+E_count = -264833.85080361 eV  (n_scf = 14, accepted)
ramp step   9: up U = 3.8200 eV  F+E_penalty+E_count = -264833.66202743 eV  (n_scf = 10, accepted)

The routes to the ground state at that U, polymorph S7. Each is named for its start, which the run is free to leave. The fillings tried have the nominal charge's count of electrons, or one within an electron of it. Where none of them beat the state that the search began with, an element's lowest filling is that state's
route                          E (eV)         gap (eV)  moments (μB)
lowest of all                  -264833.66203  1.016     Cr +3.49,+3.51,+3.48,+3.49,+3.51,+3.50 I |m| 0.01 to 0.19
each element's lowest filling  -264833.66202  1.016     Cr +3.49,+3.51,+3.48,+3.49,+3.51,+3.50 I |m| 0.01 to 0.19
Our code's search              -264833.66203  1.016     Cr +3.49,+3.51,+3.48,+3.49,+3.51,+3.50 I |m| 0.01 to 0.19
U-ramping                      -264833.66203  1.016     Cr +3.49,+3.51,+3.48,+3.49,+3.51,+3.50 I |m| 0.01 to 0.19

The state that goes on, after relaxation of the cell and atoms in r²SCAN+U+D4, polymorph S7
state      atoms  volume (Å³ an atom)  space group  E (eV)         gap (eV)  moments (μB)
filling 1  40     35.835               P1           -264838.18184  0.82      Cr +3.58,+3.59,+3.58,+3.59,+3.60,+3.60 I |m| 0.02 to 0.22

The primitive cell to which the supercells and wavevectors below refer, and its spins, polymorph S7
a =  10.8130   0.0002  -0.0113  (Å; length 10.813)
b =   2.1342  11.6741  -0.0235  (Å; length 11.868)
c =   3.2550   3.3896  11.3459  (Å; length 12.281)
element  fractional position   moment (μB)
Cr       0.2948 0.4331 0.2994  +3.58
Cr       0.2966 0.7714 0.2944  +3.59
Cr       0.4961 0.8317 0.5030  +3.58
Cr       0.4960 0.1671 0.5041  +3.59
Cr       0.7041 0.2252 0.7102  +3.60
Cr       0.7002 0.5708 0.7097  +3.60

Collinear spin orders in r²SCAN+U, polymorph S7: the lowest 14 of 35, each against parallel spins in its own supercell (rows of the matrix on the primitive cell)
supercell    spins         above parallel (meV a primitive cell)  gap (eV)
101/010/002  uuuuuudddddd  -9.702                                 0.92
100/010/002  uuuuuudddddd  -9.147                                 0.86
200/010/001  uuuuuudddddd  -1.401                                 0.85
110/020/001  uuuuuudddddd  39.765                                 0.99
100/010/001  uuuudu        73.137                                 0.89
110/020/001  uuuduudddudd  76.944                                 0.99
110/020/001  uuduuudduddd  77.150                                 1.00
110/020/001  uuudddddduuu  81.583                                 0.95
100/011/002  uuudduddduud  81.839                                 0.98
100/011/002  uuudddddduuu  85.089                                 0.98
110/020/001  uududddduduu  88.228                                 0.96
100/010/001  uudddd        93.616                                 0.91
110/020/001  udddddduuuuu  107.372                                1.00
100/010/001  udduuu        112.593                                0.93

The order that is called the lowest from here on, polymorph S7
uuuuuudddddd in 101/010/002

Heisenberg fit, E = −Σ J s·s′ over pairs of unit spins within 8.0 Å, polymorph S7: 35 orders, rms energy 133.757 meV, rms miss of an order that is left out 4.767 meV
pair   distance (Å)  pairs a cell  J (meV)  error (meV)
Cr–Cr  3.98–4.00     2             15.489   0.354
Cr–Cr  4.05–4.05     3             17.778   0.308
Cr–Cr  4.08–4.09     2             17.573   0.351
Cr–Cr  6.88–6.89     2             2.062    0.413
Cr–Cr  6.90–6.91     2             1.639    0.369
Cr–Cr  6.92–6.92     1             0.568    0.574
Cr–Cr  6.95–6.97     2             2.215    0.393
Cr–Cr  6.99–6.99     1             1.292    0.538
Cr–Cr  7.14–7.15     2             1.579    0.367
Cr–Cr  7.25–7.26     1             -0.632   0.479
Cr–Cr  7.29–7.29     1             -0.524   0.492
Cr–Cr  7.33–7.33     2             0.094    0.317
Cr–Cr  7.78–7.78     1             -0.936   0.430
Cr–Cr  7.87–7.88     2             -0.585   0.300

Our DFT code, HSE06, polymorph S7, the lowest order, run in supercell 101/010/002
Crystal: 80 atoms, lattice volume = 2866.834 Å³
Magnetization: 0.0000 μB (634.0000 up, 634.0000 down)
Absolute magnetization: 49.4655 μB (∫|ρ↑−ρ↓|, with the PAW one-centre terms)
E sigma→0 (E₀):  -529002.607100 eV

Our DFT code, HSE06, polymorph S7, a rival (uuuuuu in 100/010/001), run in supercell 101/010/002
Crystal: 80 atoms, lattice volume = 2866.834 Å³
Magnetization: 36.0000 μB (652.0000 up, 616.0000 down)
Absolute magnetization: 49.5107 μB (∫|ρ↑−ρ↓|, with the PAW one-centre terms)
E sigma→0 (E₀):  -529002.601984 eV

That rival above the lowest order, polymorph S7. It is the closest among the orders that fit one supercell with the lowest, kept their moments before the hybrid and differ from it in the fitted pairs' alignments. The hybrid's difference is rounded to a hundredth of a meV
functional  meV a primitive cell
r²SCAN+U    9.702
HSE06       2.560
other orders that lie below that rival in r²SCAN+U and weren't run in HSE06: 2, the nearest within 0.555 meV of the lowest

Classical Monte Carlo on the fitted couplings, without anisotropy, polymorph S7. The order parameter m is the root of the spins' share in their strongest wavevector, and the other columns are the largest cell's. χ is from the net moment's mean square with nothing subtracted, so in a cell with a net moment it grows with the cell
T (K)  m, 384 spins  m, 1296 spins  m, 3840 spins  C (k_B a spin)  χ (μB/T a spin)  net moment / saturation  wavevector
7.04   0.882         0.874          0.873          0.84            0.826            0.021                    0.5 0 0.5
9.35   0.806         0.846          0.840          1.01            0.894            0.025                    0.5 0 0.5
11.6   0.780         0.787          0.814          1.08            0.741            0.025                    0.5 0 0.5
15.3   0.605         0.738          0.723          1.15            0.78             0.030                    0.5 0 0.5
20     0.557         0.580          0.501          0.88            1.19             0.043                    0.5 0 0.5
25.2   0.481         0.450          0.306          1.08            0.955            0.043                    0.4 0 0.5
33.4   0.447         0.318          0.244          0.91            0.917            0.048                    0.3 0 0.5
44.3   0.407         0.279          0.185          0.87            0.777            0.051                    0.3 0 0.5
54.8   0.375         0.241          0.158          0.97            0.638            0.052                    0.5 0 0.375

Peaks in that Monte Carlo, polymorph S7
spins  peak of m's variance (K)  maximum of smoothed C (K)  its height (k_B a spin)
384    12.57                     78.1                       1.16
1296   22.24                     33.4                       1.30
3840   23.19                     77                         1.15
peak of m's variance for 8 sets of couplings drawn from the fit's errors, each cooled through half as many temperatures, 384 spins (K): 9.16, 32.93, 31.92, 15.13, 29.48, 19.08, 12.73, 5.51
their standard deviation (K): 10.7
m at the lowest temperature (2 K), from the smallest cell to the largest: 0.960, 0.966, 0.966
the largest cell's strongest wavevector at the 27 temperatures below the peak: 0.5 0 0.5 at 27
its highest m there: 0.966

The lowest order after its own relaxation in r²SCAN+U+D4, polymorph S7. A supercell has its own k-mesh, so this energy doesn't compare with the primitive cell's
state         atoms  volume (Å³ an atom)  space group  E (eV)         gap (eV)  moments (μB)
lowest order  80     35.835               P1           -529676.39043  0.921     Cr |m| 3.58 to 3.61 I |m| 0.00 to 0.21



Our DFT code, the lowest of the runs with spin–orbit coupling, polymorph S7. Fully relativistic potentials give this energy a zero of its own.
  R²SCAN+U gives a shell that isn't half full too little orbital moment, in an f shell by several times, so its orbital and total
  moments here are unreliable
Magnetization: |M| = 0.0000 μB,  M = (-0.0000, +0.0000, +0.0000) μB
E sigma→0 (E₀):  -528881.117207 eV
--- Hubbard shell moments (per corrected site; Tr N in electrons; μ in μ_B) ---
  shell 0 (Cr): Tr N=4.6451  μ_S=(+3.0330, +2.1288, -1.0034)  μ_L=(+0.0283, +0.0192, -0.0098)  μ=(+3.0613, +2.1480, -1.0132)
  shell 1 (Cr): Tr N=4.6413  μ_S=(+3.0444, +2.1378, -1.0058)  μ_L=(+0.0367, +0.0249, -0.0117)  μ=(+3.0811, +2.1627, -1.0175)
  shell 2 (Cr): Tr N=4.6495  μ_S=(+3.0314, +2.1276, -1.0024)  μ_L=(+0.0309, +0.0195, -0.0110)  μ=(+3.0623, +2.1471, -1.0134)
  shell 3 (Cr): Tr N=4.6489  μ_S=(+3.0344, +2.1303, -1.0039)  μ_L=(+0.0309, +0.0202, -0.0116)  μ=(+3.0654, +2.1504, -1.0155)
  shell 4 (Cr): Tr N=4.6387  μ_S=(+3.0538, +2.1445, -1.0082)  μ_L=(+0.0360, +0.0248, -0.0115)  μ=(+3.0898, +2.1693, -1.0197)
  (the other shells' lines are left out)



Our DFT code, high-frequency dielectric tensor by linear response in HSE06, polymorph S7, and the hybrid's share of exact exchange
  4.128    0.028    0.384
  0.028    4.431   -0.091
  0.384   -0.091    3.878
3 / trace = 3 / 12.437 = 0.241
Our DFT code warned that the k-mesh looks too coarse for this response.

On the structure relaxed in r2SCAN+EpsX+D4, polymorph S7 (80 atoms, P1, 34.911 Å³ an atom). The gaps are between the points of a coarse k-mesh, and so are upper limits
method and order                E (eV)         gap (eV)  net moment (μB)  moments (μB)
r2SCAN+EpsX+D4, lowest order    -529652.52158  2.888     0.0              Cr |m| 3.19 to 3.20 I |m| 0.00 to 0.11
r2SCAN+EpsX+D4, parallel spins  -529652.5174   2.842     36.0             Cr |m| 3.19 to 3.20 I |m| 0.00 to 0.11
HSE06+D4, lowest order          -529023.91132  2.081     0.0              Cr |m| 3.15 to 3.17 I |m| 0.00 to 0.10

The lowest order's own cell after that relaxation, and its moments over 0.3 μB, polymorph S7
a =   2.1382  11.6176  -0.0360  (Å; length 11.813)
b =  -7.4897   3.3455  11.2490  (Å; length 13.922)
c =  13.9111   3.3944  11.1922  (Å; length 18.174)
element  fractional position   moment (μB)
Cr       0.4330 0.0017 0.2991  +3.19
Cr       0.7690 0.9985 0.2980  +3.20
Cr       0.8326 0.0032 0.4997  +3.19
Cr       0.1665 0.0039 0.5001  +3.19
Cr       0.2286 0.0032 0.7049  +3.20
Cr       0.5703 0.0045 0.7031  +3.20
Cr       0.4330 0.5017 0.7991  -3.19
Cr       0.7690 0.4985 0.7980  -3.20
Cr       0.8326 0.5032 0.9997  -3.19
Cr       0.1665 0.5039 0.0001  -3.19
Cr       0.2286 0.5032 0.2049  -3.20
Cr       0.5703 0.5045 0.2031  -3.20

Starting structure, polymorph S8, as r²SCAN+rVV10 relaxed it
atoms  volume (Å³ an atom)
40     34.698

Our DFT code, linear response in r²SCAN+U, polymorph S8, in a first state, with U in = Cr 4.0 eV, cell repeated 1×1×1
Crystal: 40 atoms, lattice volume = 1387.934 Å³
Cr (atom 6 and its equivalents): n₀ = 4.6587, χ₀ = -0.3423 eV⁻¹, χ = -0.1489 eV⁻¹, U = 3.794 eV
Cr (atom 7 and its equivalents): n₀ = 4.6586, χ₀ = -0.3421 eV⁻¹, χ = -0.1489 eV⁻¹, U = 3.793 eV
Cr (atom 8 and its equivalents): n₀ = 4.6686, χ₀ = -0.3396 eV⁻¹, χ = -0.1482 eV⁻¹, U = 3.801 eV
Cr (atom 9 and its equivalents): n₀ = 4.6674, χ₀ = -0.3394 eV⁻¹, χ = -0.1483 eV⁻¹, U = 3.795 eV
Cr (atom 10 and its equivalents): n₀ = 4.6600, χ₀ = -0.3415 eV⁻¹, χ = -0.1486 eV⁻¹, U = 3.800 eV
Cr (atom 11 and its equivalents): n₀ = 4.6598, χ₀ = -0.3417 eV⁻¹, χ = -0.1487 eV⁻¹, U = 3.800 eV

Our DFT code, linear response in r²SCAN+U, polymorph S8, in the lowest state of the search below, with U in = Cr 3.8 eV, cell repeated 1×1×1
Crystal: 40 atoms, lattice volume = 1387.934 Å³
Cr (atom 6 and its equivalents): n₀ = 4.6588, χ₀ = -0.3489 eV⁻¹, χ = -0.1505 eV⁻¹, U = 3.777 eV
Cr (atom 7 and its equivalents): n₀ = 4.6587, χ₀ = -0.3488 eV⁻¹, χ = -0.1505 eV⁻¹, U = 3.776 eV
Cr (atom 8 and its equivalents): n₀ = 4.6688, χ₀ = -0.3463 eV⁻¹, χ = -0.1499 eV⁻¹, U = 3.784 eV
Cr (atom 9 and its equivalents): n₀ = 4.6676, χ₀ = -0.3461 eV⁻¹, χ = -0.1500 eV⁻¹, U = 3.779 eV
Cr (atom 10 and its equivalents): n₀ = 4.6600, χ₀ = -0.3482 eV⁻¹, χ = -0.1503 eV⁻¹, U = 3.783 eV
Cr (atom 11 and its equivalents): n₀ = 4.6597, χ₀ = -0.3484 eV⁻¹, χ = -0.1503 eV⁻¹, U = 3.783 eV

U by element, polymorph S8. The U used comes from the state before the last search, as the mean over that element's sites, and the last column is how far it moves when recalculated in that search's lowest state
element  U used (eV)  from             change (eV)
Cr       3.8          linear response  -0.02

Occupation-matrix control in r²SCAN+U, polymorph S8, Cr with 3 electrons: 12 of 12 starts converged, and the lowest 10 end within 1 meV an ion of each other
above lowest (eV an ion)  gap (eV)  moments (μB)
0.0000                    0.85      Cr |m| 3.49 to 3.49 I |m| 0.00 to 0.19

Our DFT code, U-ramping in r²SCAN+U, polymorph S8 (some columns)
ramp step   1: up U = 0.0000 eV  F+E_penalty+E_count = -264845.55516571 eV  (n_scf = 24, accepted)
ramp step   2: up U = 0.2500 eV  F+E_penalty+E_count = -264844.71737605 eV  (n_scf = 12, accepted)
ramp step   3: up U = 0.5000 eV  F+E_penalty+E_count = -264843.88877953 eV  (n_scf = 12, accepted)
ramp step   4: up U = 1.0000 eV  F+E_penalty+E_count = -264842.26017973 eV  (n_scf = 13, accepted)
ramp step   5: up U = 1.5000 eV  F+E_penalty+E_count = -264840.67168091 eV  (n_scf = 13, accepted)
ramp step   6: up U = 2.2500 eV  F+E_penalty+E_count = -264838.36990025 eV  (n_scf = 14, accepted)
ramp step   7: up U = 3.0000 eV  F+E_penalty+E_count = -264836.17296532 eV  (n_scf = 14, accepted)
ramp step   8: up U = 3.7500 eV  F+E_penalty+E_count = -264834.08730795 eV  (n_scf = 14, accepted)
ramp step   9: up U = 3.8000 eV  F+E_penalty+E_count = -264833.95230832 eV  (n_scf = 9, accepted)

The routes to the ground state at that U, polymorph S8. Each is named for its start, which the run is free to leave. The fillings tried have the nominal charge's count of electrons, or one within an electron of it. Where none of them beat the state that the search began with, an element's lowest filling is that state's
route                          E (eV)         gap (eV)  moments (μB)
lowest of all                  -264833.95231  0.852     Cr +3.49,+3.49,+3.49,+3.49,+3.49,+3.49 I |m| 0.00 to 0.19
each element's lowest filling  -264833.95229  0.85      Cr +3.49,+3.49,+3.49,+3.49,+3.50,+3.50 I |m| 0.00 to 0.19
Our code's search              -264833.95231  0.852     Cr +3.49,+3.49,+3.49,+3.49,+3.49,+3.49 I |m| 0.00 to 0.19
U-ramping                      -264833.95231  0.852     Cr +3.49,+3.49,+3.49,+3.49,+3.49,+3.49 I |m| 0.00 to 0.19

The state that goes on, after relaxation of the cell and atoms in r²SCAN+U+D4, polymorph S8
state      atoms  volume (Å³ an atom)  space group  E (eV)        gap (eV)  moments (μB)
filling 1  40     36.005               Cm           -264838.2161  0.763     Cr +3.58,+3.58,+3.58,+3.58,+3.59,+3.59 I |m| 0.00 to 0.22

The primitive cell to which the supercells and wavevectors below refer, and its spins, polymorph S8
a =   0.5640   0.0030  -8.2958  (Å; length 8.315)
b =   0.0039 -12.0056   0.0046  (Å; length 12.006)
c = -14.4621   6.0075  -0.0072  (Å; length 15.660)
element  fractional position   moment (μB)
Cr       0.4834 0.1701 0.0056  +3.58
Cr       0.4832 0.8352 0.0057  +3.58
Cr       0.6949 0.5689 0.8031  +3.58
Cr       0.6950 0.2338 0.8030  +3.58
Cr       0.9067 0.9667 0.5978  +3.59
Cr       0.9065 0.6303 0.5977  +3.59

Collinear spin orders in r²SCAN+U, polymorph S8: the lowest 14 of 30, each against parallel spins in its own supercell (rows of the matrix on the primitive cell)
supercell    spins         above parallel (meV a primitive cell)  gap (eV)
101/010/002  uudddddduuuu  -7.696                                 0.94
101/011/002  ududuudududd  39.585                                 1.01
101/011/002  uudduddduudu  74.968                                 1.01
101/010/002  uuuuuudddddd  81.563                                 0.97
101/011/002  udddddduuuuu  82.379                                 1.01
101/010/002  uudduudduudd  90.277                                 0.98
100/010/001  uudddd        94.407                                 0.90
100/011/002  udddddduuuuu  94.983                                 0.97
100/010/001  uuuudd        102.068                                0.88
100/010/002  ududdududuud  117.786                                1.00
100/010/001  udduud        118.510                                1.01
101/010/002  ududdududuud  122.692                                1.01
101/011/002  uuuududdddud  144.462                                0.97
100/010/001  udddud        148.445                                0.96

The order that is called the lowest from here on, polymorph S8
uudddddduuuu in 101/010/002

Heisenberg fit, E = −Σ J s·s′ over pairs of unit spins within 9.75 Å, polymorph S8: 30 orders, rms energy 157.858 meV, rms miss of an order that is left out 2.657 meV
pair   distance (Å)  pairs a cell  J (meV)  error (meV)
Cr–Cr  4.02–4.04     5             16.233   0.154
Cr–Cr  4.06–4.06     2             19.500   0.238
Cr–Cr  6.96–6.97     6             2.061    0.123
Cr–Cr  6.98–6.98     2             1.727    0.254
Cr–Cr  7.07–7.07     2             1.849    0.217
Cr–Cr  7.27–7.29     4             0.625    0.141
Cr–Cr  7.35–7.35     2             0.403    0.214
Cr–Cr  7.97–7.98     3             -0.679   0.187
Cr–Cr  8.14–8.14     2             0.006    0.201
Cr–Cr  8.31–8.32     6             -0.668   0.071
Cr–Cr  8.38–8.38     2             -0.193   0.188
Cr–Cr  9.21–9.23     8             -0.027   0.089
Cr–Cr  9.24–9.25     8             -0.254   0.078

Our DFT code, HSE06, polymorph S8, the lowest order, run in supercell 101/010/002
Crystal: 80 atoms, lattice volume = 2880.409 Å³
Magnetization: 0.0000 μB (634.0000 up, 634.0000 down)
Absolute magnetization: 49.4225 μB (∫|ρ↑−ρ↓|, with the PAW one-centre terms)
E sigma→0 (E₀):  -529002.541874 eV

Our DFT code, HSE06, polymorph S8, a rival (uuuuuu in 100/010/001), run in supercell 101/010/002
Crystal: 80 atoms, lattice volume = 2880.409 Å³
Magnetization: 36.0000 μB (652.0000 up, 616.0000 down)
Absolute magnetization: 49.4293 μB (∫|ρ↑−ρ↓|, with the PAW one-centre terms)
E sigma→0 (E₀):  -529002.529766 eV

That rival above the lowest order, polymorph S8. It is the closest among the orders that fit one supercell with the lowest, kept their moments before the hybrid and differ from it in the fitted pairs' alignments. The hybrid's difference is rounded to a hundredth of a meV
functional  meV a primitive cell
r²SCAN+U    7.696
HSE06       6.050

Classical Monte Carlo on the fitted couplings, without anisotropy, polymorph S8. The order parameter m is the root of the spins' share in their strongest wavevector, and the other columns are the largest cell's. χ is from the net moment's mean square with nothing subtracted, so in a cell with a net moment it grows with the cell
T (K)  m, 576 spins  m, 1152 spins  m, 3456 spins  C (k_B a spin)  χ (μB/T a spin)  net moment / saturation  wavevector
12.4   0.890         0.902          0.886          1.02            0.236            0.015                    0.5 0 0.5
16.4   0.823         0.850          0.855          1.01            0.218            0.017                    0.5 0 0.5
20.3   0.799         0.822          0.822          1.12            0.227            0.020                    0.5 0 0.5
26.9   0.740         0.755          0.729          1.05            0.217            0.022                    0.5 0 0.5
35.8   0.523         0.632          0.607          1.02            0.252            0.028                    0.5 0 0.5
47.5   0.440         0.482          0.415          1.12            0.287            0.034                    0.5 0 0.5
58.7   0.367         0.309          0.222          1.37            0.35             0.041                    0.5 0 0.5
77     0.305         0.228          0.149          1.22            0.262            0.042                    0.417 0 0.333
96.3   0.261         0.193          0.120          0.98            0.168            0.037                    0.5 0 0.333

Peaks in that Monte Carlo, polymorph S8
spins  peak of m's variance (K)  maximum of smoothed C (K)  its height (k_B a spin)
576    40.7                      103                        1.27
1152   42.29                     50                         1.26
3456   40.78                     41.2                       1.35
peak of m's variance for 8 sets of couplings drawn from the fit's errors, each cooled through half as many temperatures, 576 spins (K): 31.36, 45.96, 33.05, 31.87, 32.09, 51.99, 32.0, 32.76
their standard deviation (K): 7.95
m at the lowest temperature (2 K), from the smallest cell to the largest: 0.981, 0.985, 0.984
the largest cell's strongest wavevector at the 34 temperatures below the peak: 0.5 0 0.5 at 34
its highest m there: 0.984

The lowest order after its own relaxation in r²SCAN+U+D4, polymorph S8. A supercell has its own k-mesh, so this energy doesn't compare with the primitive cell's
state         atoms  volume (Å³ an atom)  space group  E (eV)         gap (eV)  moments (μB)
lowest order  80     36.005               Cm           -529676.46399  0.94      Cr |m| 3.58 to 3.59 I |m| 0.00 to 0.22


Our DFT code, the lowest of the runs with spin–orbit coupling, polymorph S8. Fully relativistic potentials give this energy a zero of its own.
  R²SCAN+U gives a shell that isn't half full too little orbital moment, in an f shell by several times, so its orbital and total
  moments here are unreliable
Magnetization: |M| = 0.0000 μB,  M = (+0.0000, +0.0000, +0.0000) μB
E sigma→0 (E₀):  -528881.211811 eV
--- Hubbard shell moments (per corrected site; Tr N in electrons; μ in μ_B) ---
  shell 0 (Cr): Tr N=4.6372  μ_S=(+0.0507, -0.7442, +3.7679)  μ_L=(+0.0003, -0.0029, +0.0420)  μ=(+0.0510, -0.7470, +3.8099)
  shell 1 (Cr): Tr N=4.6379  μ_S=(+0.0506, -0.7477, +3.7681)  μ_L=(+0.0002, -0.0126, +0.0437)  μ=(+0.0508, -0.7603, +3.8118)
  shell 2 (Cr): Tr N=4.6460  μ_S=(-0.0516, +0.7449, -3.7639)  μ_L=(-0.0019, +0.0074, -0.0394)  μ=(-0.0535, +0.7524, -3.8033)
  shell 3 (Cr): Tr N=4.6462  μ_S=(-0.0516, +0.7453, -3.7632)  μ_L=(-0.0020, +0.0071, -0.0396)  μ=(-0.0536, +0.7524, -3.8027)
  shell 4 (Cr): Tr N=4.6387  μ_S=(-0.0508, +0.7488, -3.7748)  μ_L=(-0.0009, +0.0138, -0.0409)  μ=(-0.0518, +0.7626, -3.8156)
  (the other shells' lines are left out)



Our DFT code, high-frequency dielectric tensor by linear response in HSE06, polymorph S8, and the hybrid's share of exact exchange
  4.076    0.000   -0.323
  0.000    4.504    0.000
 -0.323    0.000    3.753
3 / trace = 3 / 12.332 = 0.243
Our DFT code warned that the k-mesh looks too coarse for this response.

On the structure relaxed in r2SCAN+EpsX+D4, polymorph S8 (80 atoms, Cm, 35.094 Å³ an atom). The gaps are between the points of a coarse k-mesh, and so are upper limits
method and order                E (eV)         gap (eV)  net moment (μB)  moments (μB)
r2SCAN+EpsX+D4, lowest order    -529652.10746  2.923     0.0              Cr |m| 3.19 to 3.20 I |m| 0.00 to 0.11
r2SCAN+EpsX+D4, parallel spins  -529652.0934   2.739     36.0             Cr |m| 3.19 to 3.20 I |m| 0.00 to 0.11
HSE06+D4, lowest order          -529023.80046  2.101     0.0              Cr |m| 3.16 to 3.17 I |m| 0.00 to 0.10

The lowest order's own cell after that relaxation, and its moments over 0.3 μB, polymorph S8
a =   0.0003 -11.9620   0.0007  (Å; length 11.962)
b =  -1.0296  -0.0009  16.2578  (Å; length 16.290)
c = -13.9159  -5.9803  -8.2171  (Å; length 17.232)
element  fractional position   moment (μB)
Cr       0.1646 0.2586 0.0035  +3.19
Cr       0.8314 0.2586 0.0035  +3.19
Cr       0.7648 0.5541 0.8026  -3.19
Cr       0.4321 0.5541 0.8026  -3.19
Cr       0.3669 0.3480 0.6004  -3.20
Cr       0.0323 0.3480 0.6004  -3.20
Cr       0.1646 0.7586 0.0035  -3.19
Cr       0.8314 0.7586 0.0035  -3.19
Cr       0.7648 0.0541 0.8026  +3.19
Cr       0.4321 0.0541 0.8026  +3.19
Cr       0.3669 0.8480 0.6004  +3.20
Cr       0.0323 0.8480 0.6004  +3.20
